# A search for the first reaction for S2: LuTa3SeBr22

Its self-consistent runs, the preliminary ones and those for corrections included. Energies and band edges depend on the cutoff and k-points, and different programs and functionals share no zero
| Program | Functional | Cutoff (eV) | Cell | Å³/atom | k-points | Energy (eV) | Pressure (GPa) | Largest force (eV/Å) |
| --- | --- | --- | --- | --- | --- | --- | --- | --- |
| VASP | r2scan+rvv10 (spin) | 500 | Lu2Br6 | 36.146 | 10 | −169.46352 |  | 0.1085 |
| VASP | r2scan+rvv10 | 600 | Lu2Br6 | 32.996 | 7 | −169.54857 | −0.035 | 0.0069 |
| VASP | r2scan+rvv10 | 600 | Lu2Br6 | 32.996 | 33 | −169.54949 | −0.031 | 0.0065 |
| VASP | r2scan+rvv10 (spin) | 500 | Ta8Br40 | 34.390 | 3 | −978.43692 |  | 0.1419 |
| VASP | r2scan+rvv10 | 600 | Ta8Br40 | 30.998 | 3 | −979.00164 | 0.004 | 0.0245 |
| VASP | r2scan+rvv10 | 600 | Ta8Br40 | 30.998 | 8 | −979.00686 | 0.014 | 0.0259 |
| VASP | r2scan+rvv10 (spin) | 500 | Ta2Se2Br18 | 34.907 | 4 | −378.96340 |  | 0.1740 |
| VASP | r2scan+rvv10 | 600 | Ta2Se2Br18 | 31.368 | 4 | −379.28175 | 0.017 | 0.0151 |
| VASP | r2scan+rvv10 | 600 | Ta2Se2Br18 | 31.368 | 15 | −379.28895 | 0.024 | 0.0167 |
| VASP | r2scan+rvv10 (spin) | 500 | F4 | 16.223 | 26 | −11.47967 |  | 0.2208 |
| VASP | r2scan+rvv10 | 600 | F4 | 12.840 | 18 | −11.53380 | 0.093 | 0.0359 |
| VASP | r2scan+rvv10 | 600 | F4 | 13.051 | 21 | −11.53625 | −0.015 | 0.0033 |
| VASP | r2scan+rvv10 | 600 | F4 | 13.051 | 105 | −11.53615 | −0.109 | 0.0033 |
| VASP | r2scan+rvv10 (spin) | 500 | Mg2F4 | 10.788 | 20 | −42.61829 |  | 0.0567 |
| VASP | r2scan+rvv10 | 600 | Mg2F4 | 10.663 | 16 | −42.62235 | −0.072 | 0.0026 |
| VASP | r2scan+rvv10 | 600 | Mg2F4 | 10.663 | 63 | −42.62247 | −0.070 | 0.0030 |
| VASP | r2scan+rvv10 (spin) | 500 | Mg2F4 | 10.794 | 15 | −42.63151 |  | 0.0286 |
| VASP | r2scan+rvv10 | 600 | Mg2F4 | 10.663 | 12 | −42.62252 | −0.068 | 0.0003 |
| VASP | r2scan+rvv10 | 600 | Mg2F4 | 10.663 | 42 | −42.62253 | −0.066 | 0.0005 |
| VASP | r2scan+rvv10 (spin) | 500 | Mg4F8 | 10.657 | 12 | −85.18951 |  | 0.0199 |
| VASP | r2scan+rvv10 | 600 | Mg4F8 | 10.514 | 12 | −85.16950 | −0.092 | 0.0021 |
| VASP | r2scan+rvv10 | 600 | Mg4F8 | 10.514 | 39 | −85.16970 | −0.090 | 0.0026 |
| VASP | r2scan+rvv10 (spin) | 500 | Mg1Br2 | 27.920 | 12 | −35.28991 |  | 0.0003 |
| VASP | r2scan+rvv10 | 600 | Mg1Br2 | 26.528 | 9 | −35.29247 | −0.004 | 0.0008 |
| VASP | r2scan+rvv10 | 600 | Mg1Br2 | 26.528 | 38 | −35.30372 | −0.064 | 0.0058 |
| VASP | r2scan+rvv10 (spin) | 500 | Lu4F12 | 11.794 | 10 | −253.84301 |  | 0.1122 |
| VASP | r2scan+rvv10 | 600 | Lu4F12 | 11.367 | 10 | −253.97538 | 0.053 | 0.0109 |
| VASP | r2scan+rvv10 | 600 | Lu4F12 | 11.351 | 10 | −253.97324 | −0.101 | 0.0196 |
| VASP | r2scan+rvv10 | 600 | Lu4F12 | 11.351 | 30 | −253.97374 | −0.055 | 0.0197 |
